# Inelastic neutron scattering: Sr2HSN, polymorph S5

The nominal charges in Sr2HSN are Sr +2, H +1, S -2 and N -3.

Inelastic neutron scattering of polymorph S5: peaks of a powder's coherent one-phonon spectrum at 20 K, from the learned potential's phonons, averaged over Q from 2 to 10 1/Å
A peak is a bin, 1.30 meV wide, that stands over three combined standard errors above the dip between it and any higher one. The search starts after the first bin that lies wholly above 0.1 THz, and at most the ten highest are listed.
| Energy (meV) | THz | S (fm² per meV and atom) | Standard error of S over ten batches of directions |
| --- | --- | --- | --- |
| 11.0 | 2.66 | 0.1677 | ±0.0034 |
| 18.8 | 4.55 | 0.0721 | ±0.0011 |
| 25.3 | 6.11 | 0.0573 | ±0.0008 |
| 29.2 | 7.05 | 0.0898 | ±0.0011 |
| 33.1 | 7.99 | 0.2647 | ±0.0060 |
| 38.2 | 9.25 | 0.2050 | ±0.0036 |
| 44.7 | 10.81 | 0.1025 | ±0.0032 |
| 73.2 | 17.71 | 0.0520 | ±0.0019 |
| 78.4 | 18.96 | 0.1083 | ±0.0013 |
| 406.4 | 98.27 | 0.0445 | ±0.0011 |

Limits and warnings
The bars cover the sampling alone. Incoherent scattering, absorption, scattering by several phonons and the modes' widths are left out, as is which Q and E an instrument can reach.
In S5 51% of the rms force at 100 K isn't harmonic, so its values at that temperature and above are rough.
No separate long-range electric term is added to the phonons, so the splitting of longitudinal from transverse optical modes is missing at Γ and rough near it.
Ordinary hydrogen scatters mostly incoherently, so a measured spectrum would follow its own motion instead.

Wall time and hardware
The phonons, the pair distributions and the neutron spectra together, in the learned potential, for S5 (40 atoms in the cell): 21 s on one H100 and 20 CPU cores, both shared with up to five other calculations.
